# Carrier masses: LiInAgAuI6, polymorph F2

The nominal charges in LiInAgAuI6 are Li +1, In +3, Ag +1, Au +1 and I -1.

Band edges (VASP, r²SCAN without spin–orbit coupling; interpolated by BoltzTraP2)
| State | Share that it stands for at 300 K | k-points | Valence top (eV) | Conduction bottom (eV) | Gap (eV) | Fit's miss at held-out points (meV) |
| --- | --- | --- | --- | --- | --- | --- |
| F2-1 | 0.13 | 56 | 1.615 | 3.978 | 2.363 | 1.5 |
| F2-6 | 0.87 | 56 | 1.615 | 3.980 | 2.365 | 1.7 |

Effective masses at 300 K and a net doping of 10¹⁷ per cm³, in mₑ (BoltzTraP2; the conductivity mass is the harmonic mean of three perpendicular axes; k and [u v w], a lattice direction within 8°, refer to the cell that was run, which may be oblique and unlike the conventional one, and directions in round brackets are Cartesian in its frame; ± is the largest change with a tenth of the k-points left out)
| State | Carriers | Edge's character in the run that relaxed the cell | Edge at k | Valleys there, with spin | Band's width (eV) | Conductivity mass | Lightest | Heaviest | Density-of-states mass |
| --- | --- | --- | --- | --- | --- | --- | --- | --- | --- |
| F2-1 | holes | I p 58%, Ag d 23%, Au d 16% | (0.5, 0, 0.5) | 2 (this point's 2 copies count as 1, since barriers of under 15 meV part them) | 0.23 | 5.32 ± 0.13 | 2.8 along [1 0 0] | 11 along [1 1 1] | 6.3 |
| F2-1 | electrons | In s 42%, I p 36%, I s 13% | (0, 0, 0) | 2 | 0.34 | 0.649 ± 0.008 | 0.61 along [0 −1 1] | 0.73 along (−0.26, 0.00, 0.97) | 0.58 |
| F2-6 | holes | I p 58%, Ag d 24%, Au d 15% | (0.222, 0.361, −0.167) | 4 | 0.09 | 7.0 ± 1.1 | 5.8 along [1 0 2] | 10 along (−0.01, 0.96, 0.28) | 5.0 |
| F2-6 | electrons | In s 42%, I p 36%, I s 12% | (0, 0, 0) | 2 | 0.32 | 0.675 ± 0.003 | 0.61 along [1 −1 0] | 0.78 along (−0.19, −0.19, 0.96) | 0.60 |

The undoped crystal, with the gap for atoms at rest (for F2-1, widened by 1.44 eV, as the dielectric-dependent hybrid of r²SCAN widens it; for F2-6, widened by 1.45 eV, as the dielectric-dependent hybrid of r²SCAN widens it)
| State | T (K) | Gap (eV) | N_c (per cm³) | N_v (per cm³) | Carriers of each kind (per cm³) |
| --- | --- | --- | --- | --- | --- |
| F2-1 | 300 | 3.80 | 1.1×10¹⁹ | 4.0×10²⁰ | 7.3×10⁻¹³ |
| F2-1 | 600 | 3.80 | 5.1×10¹⁹ | 9.0×10²⁰ | 23000 |
| F2-1 | 900 | 3.80 | 1.7×10²⁰ | 1.4×10²¹ | 1.1×10¹⁰ |
| F2-6 | 300 | 3.81 | 1.2×10¹⁹ | 2.8×10²⁰ | 5.3×10⁻¹³ |
| F2-6 | 600 | 3.81 | 5.6×10¹⁹ | 7.4×10²⁰ | 20000 |
| F2-6 | 900 | 3.81 | 1.8×10²⁰ | 1.2×10²¹ | 9.9×10⁹ |

The doped crystal at 300 K with one time between collisions (none for a conductivity mass over 3, and no Hall factor across an axis with such a mass)
| State | Carriers | Hall factor at 10¹⁷, for a field along the lightest, middle and heaviest axes |
| --- | --- | --- |
| F2-1 | electrons | 1.04, 1.04, 1.03 |
| F2-6 | electrons | 1.05, 1.04, 1.03 |

Means over the polymorph's orderings, by the shares that they stand for at 300 K
| Quantity | Mean | Least | Most | Share covered |
| --- | --- | --- | --- | --- |
| Holes' conductivity mass (mₑ) | 6.8 ± 0.9 | 5.32 | 7.01 | 1.00 |
| Electrons' conductivity mass (mₑ) | 0.672 ± 0.004 | 0.649 | 0.675 | 1.00 |

No mobility from the Boltzmann equation
For holes in F2-1 and F2-6: The holes' conductivity mass is over 3 electron masses, so they would go only about an atomic spacing between collisions, and band transport doesn't describe them.
For electrons in F2-1 and F2-6: It would need the static permittivity and the elastic constants of each such cell from DFT.

Wall time and hardware
VASP, r²SCAN, the density and the bands at 56 k-points, with their fit; 20 atoms; 829 s on 60 CPUs (Intel Xeon)
BoltzTraP2, four fits of the bands with their transport sums; 20 atoms; 12 s on 4 CPUs (Intel Xeon @ 2.80GHz)
BoltzTraP2, one fit with the sums for the Hall factor; 20 atoms; 9 s on 16 CPUs (AMD EPYC)
